# Excerpts of the DFT runs: Rb9Ca5Sn4H27

Calculated with VASP (r²SCAN+rVV10).

The nominal charges in Rb9Ca5Sn4H27 are Rb +1, Ca +2, Sn +2 and H -1.

VASP, the last line of OSZICAR for every state that had DFT:
polymorph S2, state S2, 45 atoms: 1 F= -.40464418E+03 E0= -.40464418E+03  d E =-.383008E-32
    E0 / atoms = -404.64418 / 45 = -8.99209 eV
polymorph F1, state F1-1, 45 atoms: 1 F= -.40461416E+03 E0= -.40461416E+03  d E =-.896865E-30
    E0 / atoms = -404.61416 / 45 = -8.99143 eV
polymorph S6, state S6, 45 atoms: 1 F= -.40459977E+03 E0= -.40459977E+03  d E =-.801826E-26
    E0 / atoms = -404.59977 / 45 = -8.99111 eV
polymorph S3, state S3, 45 atoms: 1 F= -.40459676E+03 E0= -.40459676E+03  d E =-.539494E-16
    E0 / atoms = -404.59676 / 45 = -8.99104 eV
polymorph S4, state S4, 45 atoms: 1 F= -.40458897E+03 E0= -.40458897E+03  d E =-.393448E-28
    E0 / atoms = -404.58897 / 45 = -8.99087 eV
polymorph S10, state S10, 45 atoms: 1 F= -.40458829E+03 E0= -.40458829E+03  d E =-.204242E-31
    E0 / atoms = -404.58829 / 45 = -8.99085 eV
polymorph S5, state S5, 45 atoms: 1 F= -.40458620E+03 E0= -.40458620E+03  d E =-.196629E-14
    E0 / atoms = -404.58620 / 45 = -8.99080 eV
polymorph S8, state S8, 45 atoms: 1 F= -.40458008E+03 E0= -.40458008E+03  d E =-.844931E-32
    E0 / atoms = -404.58008 / 45 = -8.99067 eV
polymorph S12, state S12, 45 atoms: 1 F= -.40456808E+03 E0= -.40456808E+03  d E =-.891840E-15
    E0 / atoms = -404.56808 / 45 = -8.99040 eV
polymorph S7, state S7, 45 atoms: 1 F= -.40456422E+03 E0= -.40456422E+03  d E =-.187918E-22
    E0 / atoms = -404.56422 / 45 = -8.99032 eV
polymorph S23, state S23, 45 atoms: 1 F= -.40452753E+03 E0= -.40452753E+03  d E =-.279355E-18
    E0 / atoms = -404.52753 / 45 = -8.98950 eV
polymorph S52, state S52, 45 atoms: 1 F= -.40452386E+03 E0= -.40452386E+03  d E =-.787863E-17
    E0 / atoms = -404.52386 / 45 = -8.98942 eV
polymorph S29, state S29, 45 atoms: 1 F= -.40450025E+03 E0= -.40450025E+03  d E =-.102185E-21
    E0 / atoms = -404.50025 / 45 = -8.98889 eV
polymorph S67, state S67, 45 atoms: 1 F= -.40448121E+03 E0= -.40448121E+03  d E =-.390360E-13
    E0 / atoms = -404.48121 / 45 = -8.98847 eV
polymorph S103, state S103, 45 atoms: 1 F= -.40444090E+03 E0= -.40444090E+03  d E =-.851361E-19
    E0 / atoms = -404.44090 / 45 = -8.98758 eV
polymorph S186, state S186, 45 atoms: 1 F= -.40438851E+03 E0= -.40438851E+03  d E =-.337531E-21
    E0 / atoms = -404.38851 / 45 = -8.98641 eV
polymorph S314, state S314, 45 atoms: 1 F= -.40435726E+03 E0= -.40435726E+03  d E =-.129913E-25
    E0 / atoms = -404.35726 / 45 = -8.98572 eV
polymorph S250, state S250, 45 atoms: 1 F= -.40430776E+03 E0= -.40430776E+03  d E =-.239327E-13
    E0 / atoms = -404.30776 / 45 = -8.98462 eV
polymorph S509, state S509, 45 atoms: 1 F= -.40421334E+03 E0= -.40421334E+03  d E =-.439968E-40
    E0 / atoms = -404.21334 / 45 = -8.98252 eV
polymorph S508, state S508, 45 atoms: 1 F= -.40411367E+03 E0= -.40411367E+03  d E =-.143023E-41
    E0 / atoms = -404.11367 / 45 = -8.98030 eV
polymorph F1, state F1-SQS, 45 atoms: 1 F= -.39929485E+03 E0= -.39929485E+03  d E =-.308285E-37
    E0 / atoms = -399.29485 / 45 = -8.87322 eV
The same for the competing phases that are in no reaction up to 1200 K:
Ca2Sn, 12 atoms: 1 F= -.20008526E+03 E0= -.20008526E+03  d E =-.173564E-07
    E0 / atoms = -200.08526 / 12 = -16.67377 eV
Ca7Sn6, 52 atoms: 1 F= -.95036921E+03 E0= -.95029930E+03  d E =-.139818E+00
    E0 / atoms = -950.29930 / 52 = -18.27499 eV

VASP's OSZICAR for state S10:
       N       E                     dE             d eps       ncg     rms          rms(c)
DAV:   1    -0.404572631117E+03   -0.40457E+03   -0.78534E+00 11130   0.118E+01    0.834E+01
DAV:   2    -0.404602720169E+03   -0.30089E-01   -0.13199E+00 11480   0.567E+00    0.559E+01
DAV:   3    -0.404587211930E+03    0.15508E-01   -0.40370E-01 11480   0.490E+00    0.183E+01
DAV:   4    -0.404582915676E+03    0.42963E-02   -0.16004E-01 11480   0.230E+00    0.988E+00
DAV:   5    -0.404586028552E+03   -0.31129E-02   -0.54343E-02 11480   0.142E+00    0.349E+00
DAV:   6    -0.404587410872E+03   -0.13823E-02   -0.20038E-02 11480   0.694E-01    0.411E+00
DAV:   7    -0.404587775149E+03   -0.36428E-03   -0.87835E-03 11470   0.696E-01    0.184E+00
DAV:   8    -0.404587973151E+03   -0.19800E-03   -0.41756E-03 11480   0.327E-01    0.272E-01
DAV:   9    -0.404588092405E+03   -0.11925E-03   -0.19447E-03 11480   0.311E-01    0.286E-01
DAV:  10    -0.404588198861E+03   -0.10646E-03   -0.10644E-03 11480   0.172E-01    0.115E-01
DAV:  11    -0.404588245387E+03   -0.46526E-04   -0.56366E-04 10010   0.162E-01    0.178E-01
DAV:  12    -0.404588266742E+03   -0.21354E-04   -0.32048E-04  9810   0.983E-02    0.170E-01
DAV:  13    -0.404588291800E+03   -0.25059E-04   -0.16967E-04  8130   0.914E-02    0.124E-02
DAV:  14    -0.404588299639E+03   -0.78387E-05   -0.82675E-05  6830   0.581E-02
   1 F= -.40458830E+03 E0= -.40458830E+03  d E =-.140743E-21

VASP's OUTCAR for state S10, positions and forces, with the atoms in the order H H H H H H H H H H H H H H H H H H H H H H H H H H H Ca Ca Ca Ca Ca Rb Rb Rb Rb Rb Rb Rb Rb Rb Sn Sn Sn Sn:
 POSITION                                       TOTAL-FORCE (eV/Angst)
 -----------------------------------------------------------------------------------
      4.21952      0.49302      6.08606        -0.005830     -0.008591     -0.009377
      3.64745      2.48274      1.24549         0.001522      0.000973     -0.000445
     -0.89464      6.74808      8.19324        -0.000118     -0.000458      0.000510
     -2.39241      4.31747     16.48048         0.000117      0.000684     -0.000621
      0.60946      6.17553      5.28181         0.005348     -0.001144     -0.003182
      1.16240     -0.66067      5.78741         0.000892     -0.018717      0.005736
      3.60465      2.78796      4.26173         0.002457     -0.000074     -0.000223
      2.00969     -1.11903     16.38113        -0.001621     -0.001150     -0.000063
     -1.10801      1.06103     16.66888        -0.000915     -0.000082     -0.001011
      2.61478     -1.45719     11.44648        -0.000225     -0.000193      0.000142
      3.33462     -0.30290     13.73465         0.000084     -0.000095     -0.000048
      0.14533      4.25811     16.30753        -0.001190      0.000711     -0.000109
      0.22878      0.02822     10.66957        -0.000065      0.000577     -0.000067
      3.86482     -0.04041      5.68887         0.008143      0.011449      0.010148
      3.91283      1.11801     11.54506         0.000101     -0.000200     -0.000014
      0.30481     -0.34254     13.57014        -0.000042     -0.000233     -0.000215
      1.83187      2.59163     13.37498         0.000002     -0.000080     -0.000180
     -0.89416      1.39666      8.16654         0.000177     -0.000247      0.000017
      1.20331      0.05452      5.55529         0.001094      0.018979     -0.006177
      1.42254      2.16492     10.76512         0.000121     -0.000170     -0.000130
     -1.34030      4.08898     11.85501        -0.000303      0.000137      0.000169
      2.18053      3.09410      6.37578        -0.001391      0.000090     -0.000040
      4.71933     -3.06298     13.18228        -0.000434      0.000052      0.000009
      0.49676      4.29400      9.79323         0.000130      0.000010     -0.000908
      3.66198      3.84714      9.50739        -0.000280      0.000001      0.000524
      2.68301      6.09459     10.64690        -0.000387      0.000205     -0.000238
      3.16826      6.08081      5.54059        -0.003824     -0.001736     -0.004061
     -1.12904      5.76933     10.16631        -0.000344     -0.001069     -0.000445
      4.73584     -1.05006     12.06878        -0.001097      0.000376      0.000862
      1.85530      0.58648     12.24492         0.000199     -0.001149      0.000290
      2.20965      4.05730     11.47989         0.000559      0.000243     -0.000748
     -0.70318      2.30244     10.21989        -0.000480      0.000116      0.001240
      2.06716      1.02406      8.26724         0.000280     -0.000487     -0.000634
      1.86035      1.77846     16.42964        -0.000132      0.001631      0.000316
      4.81982     -1.58036     15.86807         0.000760     -0.000306      0.000933
      1.86755     -2.77952     14.06227        -0.000001     -0.001124      0.000113
     -1.16087      2.20627     14.17376        -0.000296      0.000660      0.000736
     -0.92556      4.87410      2.24397        -0.001419      0.001506      0.001033
      5.07929      0.64949      2.95392        -0.001154     -0.000186      0.000837
      4.83479     -1.75940      7.98102        -0.000343     -0.000373     -0.001584
     -0.98588      4.06015      6.72480         0.000346      0.000200     -0.000461
      1.88201      2.47623      0.90427         0.000640     -0.000636      0.001295
     -0.84208      8.28039      0.47349        -0.000402     -0.000904     -0.001619
      1.83804      2.95254      4.58265        -0.000684     -0.002035      0.000582
      2.00545      5.84748      4.19442         0.000002      0.002841      0.007109
 -----------------------------------------------------------------------------------
    total drift:                                0.003138      0.000499     -0.003059
